# Local structure and the atoms' vibrations: Ga2Ir3Pb3O12, polymorph S58

The nominal charges in Ga2Ir3Pb3O12 are Ga +3, Ir +4, Pb +2 and O -2.

Local structure and the atoms' vibrations of polymorph S58: near contacts, from the learned potential's harmonic phonons
| Pair | Contacts in the primitive cell | Mean length (Å) | Static variance (Å²) | Thermal σ² at 20 K (Å²) | At 300 K | Range of lengths (Å) | Range of σ² at 300 K |
| --- | --- | --- | --- | --- | --- | --- | --- |
| Ga–O | 12 | 2.003 | 0.0047 | 0.0034 | 0.0057 | 1.921 to 2.172 | 0.0036 to 0.0145 |
| Ir–O | 18 | 2.013 | 0.0012 | 0.0022 | 0.0027 | 1.950 to 2.073 | 0.0024 to 0.0030 |
| Pb–O | 14 | 2.463 | 0.0347 | 0.0035 | 0.0097 | 2.213 to 2.805 | 0.0042 to 0.0158 |

The atoms' vibrations in S58, where β is the reduced partition function ratio for a nominal isotope one unit heavier than the element's mean mass
| Element | Kinetic energy at 300 K (meV) | Mean force constant (N/m) | 1000 ln β per mass unit at 300 K | At 600 K |
| --- | --- | --- | --- | --- |
| O | 53.66 | 208 | 33.87 | 9.07 |
| Ga | 43.17 | 253 | 2.40 | 0.62 |
| Ir | 42.70 | 636 | 0.79 | 0.21 |
| Pb | 39.43 | 110 | 0.12 | 0.03 |

Limits and warnings
The motion is harmonic, so the peaks are symmetric. These values have no error bar of their own.
The potential has no spins, so magnetic order, its heat capacity and its coupling to the lattice are left out.
No separate long-range electric term is added to the phonons, so the splitting of longitudinal from transverse optical modes is missing at Γ and rough near it.
Neutrons are strongly absorbed by natural Ir, and that absorption is left out.

Wall time and hardware
The phonons, the pair distributions and the neutron spectra together, in the learned potential, for S58 (20 atoms in the cell): 40 s on one H100 and 20 CPU cores, both shared with up to five other calculations.
